# Excerpts of the DFT runs: CeCr2AgO8

Calculated with VASP (r²SCAN+rVV10).

The nominal charges in CeCr2AgO8 are Ce +3, Cr +6, Ag +1 and O -2.

VASP, the last line of OSZICAR for every state that had DFT:
polymorph S1, state S1, 24 atoms: 1 F= -.30836886E+03 E0= -.30835960E+03  d E =-.185180E-01  mag=     2.0000
    E0 / atoms = -308.35960 / 24 = -12.84832 eV
polymorph F1, state F1-4, 48 atoms: 1 F= -.61665137E+03 E0= -.61660665E+03  d E =-.894498E-01  mag=     1.0033
    E0 / atoms = -616.60665 / 48 = -12.84597 eV
polymorph F1, state F1-1, 24 atoms: 1 F= -.30831138E+03 E0= -.30829814E+03  d E =-.264837E-01  mag=     1.9986
    E0 / atoms = -308.29814 / 24 = -12.84576 eV
polymorph F2, state F2-1, 48 atoms: 1 F= -.61649463E+03 E0= -.61649094E+03  d E =-.737319E-02  mag=     0.0076
    E0 / atoms = -616.49094 / 48 = -12.84356 eV
polymorph F1, state F1-7, 48 atoms: 1 F= -.61653216E+03 E0= -.61649041E+03  d E =-.835019E-01  mag=     4.0000
    E0 / atoms = -616.49041 / 48 = -12.84355 eV
polymorph F2, state F2-5, 24 atoms: 1 F= -.30824639E+03 E0= -.30824310E+03  d E =-.658132E-02  mag=     1.9998
    E0 / atoms = -308.24310 / 24 = -12.84346 eV
polymorph F1, state F1-2, 48 atoms: 1 F= -.61651505E+03 E0= -.61648251E+03  d E =-.650926E-01  mag=     3.9994
    E0 / atoms = -616.48251 / 48 = -12.84339 eV
polymorph F1, state F1-SQS, 48 atoms: 1 F= -.61652028E+03 E0= -.61648038E+03  d E =-.798018E-01  mag=     4.0000
    E0 / atoms = -616.48038 / 48 = -12.84334 eV
polymorph F2, state F2-3, 48 atoms: 1 F= -.61642966E+03 E0= -.61642735E+03  d E =-.463383E-02  mag=     2.0097
    E0 / atoms = -616.42735 / 48 = -12.84224 eV
polymorph S44, state S44, 24 atoms: 1 F= -.30813192E+03 E0= -.30812937E+03  d E =-.508708E-02  mag=     2.0000
    E0 / atoms = -308.12937 / 24 = -12.83872 eV
polymorph S6, state S6, 24 atoms: 1 F= -.30812871E+03 E0= -.30812871E+03  d E =-.724620E-09  mag=     2.0000
    E0 / atoms = -308.12871 / 24 = -12.83870 eV
polymorph F1, state S53, 36 atoms: 1 F= -.46222118E+03 E0= -.46219193E+03  d E =-.584971E-01  mag=     3.0000
    E0 / atoms = -462.19193 / 36 = -12.83866 eV
polymorph S46, state S46, 24 atoms: 1 F= -.30813774E+03 E0= -.30812605E+03  d E =-.233938E-01  mag=     2.0000
    E0 / atoms = -308.12605 / 24 = -12.83859 eV
polymorph S46, state S52, 24 atoms: 1 F= -.30813303E+03 E0= -.30812176E+03  d E =-.225475E-01  mag=     2.0000
    E0 / atoms = -308.12176 / 24 = -12.83841 eV
polymorph F2, state F2-8, 48 atoms: 1 F= -.61625765E+03 E0= -.61624310E+03  d E =-.290845E-01  mag=     2.1013
    E0 / atoms = -616.24310 / 48 = -12.83840 eV
polymorph S64, state S64, 24 atoms: 1 F= -.30806020E+03 E0= -.30805313E+03  d E =-.141469E-01  mag=     1.9995
    E0 / atoms = -308.05313 / 24 = -12.83555 eV
polymorph S12, state S12, 24 atoms: 1 F= -.30804485E+03 E0= -.30802838E+03  d E =-.329531E-01  mag=     2.0000
    E0 / atoms = -308.02838 / 24 = -12.83452 eV
polymorph S3, state S3, 24 atoms: 1 F= -.30802719E+03 E0= -.30802719E+03  d E =-.366865E-07  mag=     2.0000
    E0 / atoms = -308.02719 / 24 = -12.83447 eV
polymorph S12, state S11, 24 atoms: 1 F= -.30804088E+03 E0= -.30802397E+03  d E =-.338198E-01  mag=     2.0000
    E0 / atoms = -308.02397 / 24 = -12.83433 eV
polymorph S88, state S88, 24 atoms: 1 F= -.30793802E+03 E0= -.30791945E+03  d E =-.371391E-01  mag=     2.0000
    E0 / atoms = -307.91945 / 24 = -12.82998 eV

VASP's OSZICAR for state S1:
CGA:  34    -0.308316115805E+03   -0.21898E-02   -0.21905E-02  3640   0.367E-01  -0.400E-03
CGA:  35    -0.308317811129E+03   -0.16953E-02   -0.16948E-02  3640   0.325E-01   0.113E-03
CGA:  36    -0.308319745976E+03   -0.19348E-02   -0.19347E-02  3640   0.381E-01   0.173E-03
CGA:  37    -0.308321758189E+03   -0.20122E-02   -0.20089E-02  3640   0.323E-01   0.610E-03
CGA:  38    -0.308323286919E+03   -0.15287E-02   -0.15284E-02  3640   0.246E-01   0.656E-03
CGA:  39    -0.308324743642E+03   -0.14567E-02   -0.14488E-02  3640   0.290E-01   0.645E-03
CGA:  40    -0.308326584122E+03   -0.18405E-02   -0.18275E-02  3640   0.290E-01   0.825E-03
CGA:  41    -0.308328015100E+03   -0.14310E-02   -0.14312E-02  3640   0.206E-01   0.467E-03
SDA:  42    -0.308329255311E+03   -0.12402E-02   -0.12363E-02  3640   0.255E-01   0.459E-03
CGA:  43    -0.308333359656E+03   -0.41043E-02   -0.41919E-02  3640   0.352E-01  -0.941E-03
CGA:  44    -0.308338803337E+03   -0.54437E-02   -0.53976E-02  3640   0.128E-01   0.505E-03
CGA:  45    -0.308341488975E+03   -0.26856E-02   -0.26805E-02  3640   0.104E-01   0.263E-04
CGA:  46    -0.308343250835E+03   -0.17619E-02   -0.17714E-02  3640   0.103E-01  -0.113E-03
CGA:  47    -0.308344665834E+03   -0.14150E-02   -0.14088E-02  3640   0.688E-02   0.134E-03
CGA:  48    -0.308345851893E+03   -0.11861E-02   -0.11786E-02  3640   0.341E-02   0.107E-03
CGA:  49    -0.308347191742E+03   -0.13398E-02   -0.13411E-02  3640   0.131E-01  -0.124E-04
CGA:  50    -0.308348805771E+03   -0.16140E-02   -0.16043E-02  3640   0.574E-02  -0.361E-03
CGA:  51    -0.308351042902E+03   -0.22371E-02   -0.23853E-02  3640   0.105E-01  -0.612E-03
CGA:  52    -0.308351923176E+03   -0.88027E-03   -0.90753E-03  3640   0.425E-02  -0.960E-04
CGA:  53    -0.308352999871E+03   -0.10767E-02   -0.10807E-02  3640   0.481E-02  -0.369E-04
CGA:  54    -0.308353829903E+03   -0.83003E-03   -0.83080E-03  3640   0.509E-02  -0.372E-04
CGA:  55    -0.308354821499E+03   -0.99160E-03   -0.97943E-03  3640   0.708E-02   0.302E-03
CGA:  56    -0.308356194164E+03   -0.13727E-02   -0.13800E-02  3640   0.310E-02  -0.268E-03
CGA:  57    -0.308357552341E+03   -0.13582E-02   -0.13199E-02  3640   0.316E-02   0.134E-03
 trl  58    -0.308358897167E+03   -0.13448E-02   -0.13873E-02  3640   0.330E-02  -0.679E-03
CGA:  59    -0.308358939266E+03   -0.13869E-02   -0.13873E-02  3640   0.813E-02  -0.274E-05
CGA:  60    -0.308360143465E+03   -0.12042E-02   -0.12854E-02  3640   0.357E-02   0.130E-03
CGA:  61    -0.308361356900E+03   -0.12134E-02   -0.12544E-02  3640   0.269E-02  -0.296E-03
CGA:  62    -0.308361861165E+03   -0.50426E-03   -0.50722E-03  3640   0.250E-02   0.503E-04
CGA:  63    -0.308362449527E+03   -0.58836E-03   -0.58897E-03  3640   0.342E-02  -0.751E-04
CGA:  64    -0.308363062692E+03   -0.61317E-03   -0.62458E-03  3640   0.247E-02   0.850E-04
CGA:  65    -0.308363602664E+03   -0.53997E-03   -0.53854E-03  3640   0.161E-02  -0.655E-04
CGA:  66    -0.308364006347E+03   -0.40368E-03   -0.40312E-03  3640   0.120E-02  -0.273E-05
CGA:  67    -0.308364271459E+03   -0.26511E-03   -0.26479E-03  3640   0.189E-02  -0.377E-04
CGA:  68    -0.308364630952E+03   -0.35949E-03   -0.36147E-03  3640   0.156E-02   0.128E-04
CGA:  69    -0.308365027155E+03   -0.39620E-03   -0.39747E-03  3640   0.100E-02  -0.217E-04
CGA:  70    -0.308365292967E+03   -0.26581E-03   -0.26467E-03  3640   0.953E-03   0.231E-04
CGA:  71    -0.308365500742E+03   -0.20777E-03   -0.20763E-03  3640   0.100E-02   0.667E-06
CGA:  72    -0.308365710216E+03   -0.20947E-03   -0.21021E-03  3640   0.138E-02   0.161E-04
CGA:  73    -0.308365998058E+03   -0.28784E-03   -0.28619E-03  3640   0.758E-03  -0.280E-04
CGA:  74    -0.308366179489E+03   -0.18143E-03   -0.18098E-03  3640   0.714E-03   0.145E-04
CGA:  75    -0.308366322628E+03   -0.14314E-03   -0.14248E-03  3640   0.864E-03  -0.561E-05
CGA:  76    -0.308366487721E+03   -0.16509E-03   -0.16633E-03  3640   0.669E-03   0.172E-04
CGA:  77    -0.308366769849E+03   -0.28213E-03   -0.28852E-03  3640   0.109E-02  -0.316E-04
CGA:  78    -0.308366936610E+03   -0.16676E-03   -0.17171E-03  3640   0.683E-03   0.114E-04
CGA:  79    -0.308367111626E+03   -0.17502E-03   -0.17615E-03  3640   0.116E-02  -0.288E-04
CGA:  80    -0.308367306571E+03   -0.19494E-03   -0.19987E-03  3640   0.687E-03   0.182E-04
CGA:  81    -0.308367708820E+03   -0.40225E-03   -0.39861E-03  3640   0.612E-03  -0.109E-05
CGA:  82    -0.308367941537E+03   -0.23272E-03   -0.23643E-03  3640   0.718E-03  -0.229E-04
SDA:  83    -0.308368063713E+03   -0.12218E-03   -0.12721E-03  3640   0.834E-03   0.431E-05
CGA:  84    -0.308368150791E+03   -0.87078E-04   -0.87140E-04  3640   0.578E-03  -0.669E-05
CGA:  85    -0.308368314082E+03   -0.16329E-03   -0.16368E-03  3640   0.442E-03  -0.105E-04
CGA:  86    -0.308368477331E+03   -0.16325E-03   -0.16350E-03  3640   0.666E-03  -0.195E-05
CGA:  87    -0.308368604782E+03   -0.12745E-03   -0.12728E-03  3640   0.364E-03  -0.276E-05
CGA:  88    -0.308368672076E+03   -0.67294E-04   -0.66952E-04  3640   0.264E-03  -0.328E-05
CGA:  89    -0.308368707686E+03   -0.35610E-04   -0.35472E-04  3640   0.218E-03  -0.166E-05
CGA:  90    -0.308368784873E+03   -0.77187E-04   -0.77315E-04  3640   0.151E-03  -0.110E-05
CGA:  91    -0.308368844962E+03   -0.60089E-04   -0.60426E-04  3640   0.133E-03  -0.227E-05
CGA:  92    -0.308368859550E+03   -0.14588E-04   -0.14455E-04  3640   0.948E-04  -0.137E-05
   1 F= -.30836886E+03 E0= -.30835960E+03  d E =-.185180E-01  mag=     2.0000

VASP's OUTCAR for state S1, positions and forces, with the atoms in the order O O O O O O O O O O O O O O O O Cr Cr Cr Cr Ag Ag Ce Ce:
 POSITION                                       TOTAL-FORCE (eV/Angst)
 -----------------------------------------------------------------------------------
     -1.21628      5.07752      7.36937        -0.073783      0.069454     -0.045613
      5.27217      1.27622      0.84821         0.073783     -0.069454      0.045613
     -0.07343      6.32474      2.64096        -0.093410      0.005385     -0.128406
      4.12932      0.02900      5.57662         0.093410     -0.005385      0.128406
      1.50542      5.06622      7.80691         0.057998      0.099580      0.088373
      2.55047      1.28752      0.41067        -0.057998     -0.099580     -0.088373
      3.36001      2.62642      7.23129         0.035590      0.079288     -0.052195
      0.69587      3.72732      0.98629        -0.035590     -0.079288      0.052195
      0.49684      3.11443      6.50385         0.005438     -0.002476     -0.102354
      3.55905      3.23930      1.71373        -0.005438      0.002476      0.102354
      1.33001      4.17065      3.66638        -0.056150      0.000397     -0.078136
      2.72587      2.18309      4.55120         0.056150     -0.000397      0.078136
      0.56284      6.04925      5.25969         0.109424      0.022849      0.040247
      3.49305      0.30449      2.95789        -0.109424     -0.022849     -0.040247
     -0.38082      1.82912      3.98293         0.174548      0.046253     -0.093917
      4.43671      4.52462      4.23465        -0.174548     -0.046253      0.093917
      0.09841      5.27792      3.90350         0.097701     -0.027486      0.062501
      3.95748      1.07582      4.31408        -0.097701      0.027486     -0.062501
      0.11212      4.15653      7.72375         0.037034      0.025962      0.041461
      3.94377      2.19721      0.49383        -0.037034     -0.025962     -0.041461
      0.28525      0.72849      6.79896        -0.026687     -0.038787      0.030492
      3.77063      5.62525      1.41862         0.026687      0.038787     -0.030492
      2.61026      4.37166      5.78410         0.085030     -0.102943     -0.043962
      1.44563      1.98208      2.43348        -0.085030      0.102943      0.043962
 -----------------------------------------------------------------------------------
    total drift:                               -0.000000      0.000000      0.000000
